# Powder patterns and thermal motion: SiMo3H22, polymorph S3

DFT here is VASP in r²SCAN+rVV10.

The nominal charges in SiMo3H22 are Si +4, Mo +6 and H -1.

Conventional cell of polymorph S3 in DFT, without thermal expansion
| Space group | a (Å) | b | c | α (°) | β | γ |
| --- | --- | --- | --- | --- | --- | --- |
| P1 | 2.930 | 5.051 | 37.369 | 90.0 | 90.7 | 90.0 |

Its highest X-ray peaks from 2θ = 3.1° to 70°, simulated for a wavelength of 1.5406 Å and lines 0.12° wide, each given by the reflection that adds the most at its top
| h k l | d (Å) | 2θ (°) | Peak's height (highest = 100) |
| --- | --- | --- | --- |
| 0 0 2 | 18.683 | 4.73 | 100 |
| 0 0 3 | 12.455 | 7.09 | 19 |
| −1 1 1 | 2.530 | 35.45 | 2 |
| 0 0 16 | 2.335 | 38.52 | 3 |
| 1 −1 7 | 2.280 | 39.49 | 3 |
| 0 2 8 | 2.221 | 40.59 | 3 |

Limits and warnings
Texture, absorption, anomalous scattering and diffuse scattering are left out.
The peaks' angles have no error bar, since the learned potential's relaxed structure is too far from DFT's for their lines to be compared.
No thermal factors or expansion could be calculated for S3, since too many of its interpolated phonons in the learned potential are imaginary.
Ordinary hydrogen gives neutrons a large incoherent background, and the deuteride's strengths would differ.
